# The study of a defect in HSE06 for S44: KSe5Br3N4O3

Its self-consistent runs, the preliminary ones and those for corrections included. Energies and band edges depend on the cutoff and k-points, and different programs and functionals share no zero. A gap that is reported also takes in k-points off these meshes
| Program | Functional | Cutoff (eV) | Cell | Å³/atom | k-points | Energy (eV) | Band edges on its mesh (eV) | Pressure (GPa) | Largest force (eV/Å) |
| --- | --- | --- | --- | --- | --- | --- | --- | --- | --- |
| Our DFT code | r2scan+rvv10 | 500 | K2N8Se10Br6O6 | 25.640 | 7 | −81084.70952 | 2.3030 3.7221 | −0.255 | 0.6046 |
| Our DFT code | r2scan+rvv10 | 500 | K2N8Se10Br6O6 | 25.489 | 7 | −81084.72332 | 2.3540 3.7709 | 0.000 | 0.0011 |
| Our DFT code | r2scan+rvv10 | 500 | K2N8Se10Br6O6 | 25.489 | 31 | −81084.72351 | 2.3565 3.7662 | 0.000 | 0.0013 |
| Our DFT code | r2scan (the frozen core as stored) | 500 | K2N8Se10Br6O6 | 25.489 | 7 | −81111.84038 | 2.3623 3.7855 | 0.557 | 0.1230 |
| Our DFT code | r2scan (the frozen core as stored) | 500 | K2N8Se10Br6O6 | 25.489 | 31 | −81111.84056 | 2.3647 3.7811 | 0.557 | 0.1230 |
| Our DFT code | r2scan (the frozen core as stored) | 500 | K2N8Se10Br6O6 | 25.489 | 31 | −81111.84056 | 2.3647 3.7811 |  |  |
| Our DFT code | hse06 (the frozen core as stored) | 500 | K2N8Se10Br6O6 | 25.489 | 4 | −80963.25319 | 1.9891 4.1091 |  |  |
| Our DFT code | r2scan (the frozen core as stored) | 500 | K2N8Se10Br6O6 | 25.489 | 16 | −81111.84057 | 2.3647 3.7811 | 0.557 | 0.1230 |
| VASP | r2scan | 420 | K2N8Se10Br6O6 | 25.489 | 16 | −356.99816 |  | 0.543 | 2.8224 |
| VASP | r2scan+rvv10 | 420 | K2N8Se10Br6O6 | 25.489 | 16 | −350.87515 |  | 0.026 | 2.9034 |
| Our DFT code | r2scan | 500 | K2N8Se10Br6O6 | 25.489 | 7 | −81111.80367 | 2.3657 3.7901 | 0.585 | 0.0870 |
| Our DFT code | r2scan | 500 | K2N8Se10Br6O6 | 25.489 | 31 | −81111.80385 | 2.3681 3.7857 | 0.585 | 0.0870 |
| Our DFT code | r2scan | 500 | K2N8Se10Br6O6 | 25.489 | 7 | −81111.80367 | 2.3657 3.7901 |  |  |
| Our DFT code | r2scan | 500 | K2N8Se10Br6O6 | 25.489 | 16 | −81111.80381 | 2.3682 3.7857 |  |  |

Its other runs
| Program | Run | Functional | Cutoff or basis | Atoms | k-mesh | Charge | Energy (eV) | Levels round the gap (eV) |
| --- | --- | --- | --- | --- | --- | --- | --- | --- |
| VASP | supercell | pbesol | 420 eV | 64 | one point |  | −327.95372 | −0.230 −0.137 0.934 1.093 |
| VASP | supercell | pbesol | 420 eV | 65 | one point | -1 | −329.70118 | −0.109 −0.007 1.189 1.452 |
| VASP | supercell | pbesol | 420 eV | 65 | one point | -1 | −329.02067 | −0.061 0.089 0.986 1.282 |
| VASP | supercell | pbesol | 420 eV | 65 | one point | +1 | −329.36710 | −0.127 −0.045 0.596 0.940 |
| VASP | supercell | pbesol | 420 eV | 65 | one point | +1 | −329.70973 | −0.210 −0.046 1.074 1.132 |
| VASP | supercell | pbesol | 420 eV | 65 | one point | +1 | −330.04922 | −0.273 −0.153 1.107 1.311 |
| VASP | supercell | pbesol | 420 eV | 65 | one point | +1 | −328.87403 | −0.069 0.107 0.839 1.152 |
| VASP | supercell | pbesol | 420 eV | 65 | one point | +1 | −327.24519 | −0.133 0.035 0.608 1.138 |
| VASP | supercell | pbesol | 420 eV | 65 | one point | -3 | −327.99924 | 0.242 0.621 1.318 1.643 |
| VASP | supercell | pbesol | 420 eV | 65 | one point | -3 | −327.66615 | 0.227 0.323 1.152 1.492 |
| VASP | supercell | pbesol | 420 eV | 65 | one point |  | −329.14417 | −0.071 0.385 1.191 1.377; −0.229 0.004 0.702 1.199 |
| VASP | supercell | r2scan+rvv10 | 420 eV | 64 | one point |  | −702.06790 | −0.565 −0.495 1.019 1.156 |
| VASP | supercell | r2scan+rvv10 | 420 eV | 65 | one point | +1 | −714.62004 | −0.554 −0.377 0.869 1.068 |
